# Powder patterns and thermal motion: SrCuHg3Au2I12, polymorph F1-1

DFT here is VASP in r²SCAN+rVV10.

The nominal charges in SrCuHg3Au2I12 are Sr +2, Cu +2, Hg +2, Au +1 and I -1.

Conventional cell of polymorph F1-1 at 300 K, from DFT's static cell and the learned potential's expansion by zero-point and thermal motion together
| Space group | a (Å) | b | c | α (°) | β | γ |
| --- | --- | --- | --- | --- | --- | --- |
| P1 | 4.487 | 15.243 | 21.752 | 81.8 | 87.4 | 87.2 |

Its highest X-ray peaks from 2θ = 3.1° to 70°, simulated for a wavelength of 1.5406 Å and lines 0.12° wide, each given by the reflection that adds the most at its top, and how far the learned potential's own cell would shift that
| h k l | d (Å) | 2θ (°) | Peak's height (highest = 100) | Shift in 2θ (°) |
| --- | --- | --- | --- | --- |
| 0 1 1 | 13.254 | 6.66 | 33 | 0.04 |
| 0 2 2 | 6.627 | 13.35 | 100 | 0.09 |
| 1 2 2 | 3.823 | 23.25 | 26 | 0.50 |
| 0 4 −1 | 3.625 | 24.53 | 28 | 0.15 |
| −1 2 2 | 3.607 | 24.66 | 29 | 0.34 |
| 0 4 −2 | 3.409 | 26.12 | 38 | 0.14 |

Mean square displacements in F1-1 at 300 K, in the learned potential (Å²)
| Cu | Sr | I | Au | Hg |
| --- | --- | --- | --- | --- |
| 0.0338 | 0.0336 | 0.0361 | 0.0370 | 0.0456 |

Limits and warnings
Texture, absorption, anomalous scattering and diffuse scattering are left out.
Neutrons are strongly absorbed by natural Hg, and that absorption is left out.
In F1-1 43% of the rms force at 300 K isn't harmonic, so its values at that temperature and above are rough.
No separate long-range electric term is added to the phonons, so the splitting of longitudinal from transverse optical modes is missing at Γ and rough near it.
